# Electron–phonon coupling and superconductivity: Fr5Hg, polymorph S142

The DFT runs are in VASP (r²SCAN+rVV10).

Fr5Hg is treated as an alloy, with no charges.

Electron–phonon coupling of polymorph S142, by frozen phonons at Γ alone, in the cell of 24 atoms (r²SCAN+rVV10, on the modes of the learned potential PET-MAD, with each group's stiffness from DFT; 3 patterns of signs; Gaussians of 0.15 eV in the average over the Fermi surface)
Structure: S142 (P1), 24 atoms
| Quantity | Value | Error bar |
| --- | --- | --- |
| Coupling λ | 0.08 | ±0.02 |
| Logarithmic mean phonon (K) | 41 | not estimated |
| Sommerfeld coefficient, with the factor 1 + λ (mJ/(K² mol of atoms)) | 2.28 | ±0.26 |

Superconducting temperature by Allen and Dynes's formula (K)
| Coulomb repulsion μ*, a setting | At λ = 0.08 | At λ = 0.06 | At λ = 0.10 |
| --- | --- | --- | --- |
| 0 | under 0.01 | under 0.01 | under 0.01 |
| 0.1 | under 0.01 | under 0.01 | under 0.01 |
| 0.13 | under 0.01 | under 0.01 | under 0.01 |
| 0.16 | under 0.01 | under 0.01 | under 0.01 |

By group of phonons
| Frequency (THz) | Modes | Part of λ | DFT's stiffness over PET-MAD's |
| --- | --- | --- | --- |
| 0.5 | 7 | 0.023 ± 0.002 | 2.45 |
| 0.7 | 6 | 0.008 ± 0.001 | 1.85 |
| 0.9 | 9 | 0.014 ± 0.004 | 1.53 |
| 0.9 | 10 | 0.014 ± 0.002 | 0.92 |
| 1.5 | 11 | 0.022 ± 0.003 | 1.09 |

Against the smearing. λ and the Sommerfeld coefficient take the density of states at 0.05 eV, 0.894 per eV and atom, the narrowest width that agrees within a tenth with the 0.989 of the carriers' calculation, which interpolates the bands and smears them as at 300 K. Their difference is taken as its error, which that choice keeps under a tenth.
| Gaussians' width (eV) | States per eV and atom at the Fermi level | λ in 24 atoms, at a fixed density of states |
| --- | --- | --- |
| 0.05 | 0.8945 | 0.064 |
| 0.1 | 0.8980 | 0.075 |
| 0.15 | 0.9117 | 0.081 |
| 0.2 | 0.9175 | 0.087 |
| 0.3 | 0.9109 | 0.094 |

Sources of the error bar on λ
| Sampling | Difference from the smaller cell, its sampling included | Gaussians' width in the average | In the density of states | In quadrature |
| --- | --- | --- | --- | --- |
| 0.006 | not tested | 0.017 | 0.009 | 0.020 |

Limits
On this mesh pairs of different states have all the weight, so the states' own shifts add nothing to λ, which no bar covers.
The supercell is the primitive cell, so only the phonons at Γ are sampled, and no acoustic ones. No bar covers that, and it may be the largest error.
The Coulomb repulsion μ* wasn't calculated, so the temperature is given for several settings, and always with the same mean phonon.
Every mode takes its group's mean correction to the stiffness, though the coupling itself softens the modes that couple most. Using the mean therefore tends to underestimate λ, which no bar covers.
The theory is isotropic and harmonic. Spin polarisation, spin fluctuations and spin–orbit coupling are left out, and no bar covers those or the functional's error.
Relaxed in PET-MAD the atoms moved by up to 0.74 Å, so its curvatures were taken at DFT's positions.
Modes that are imaginary or under 0.25 THz in PET-MAD, which need not be so in DFT, are left out: 26 of the supercell's 69.

Wall time and hardware
Phonons by finite displacements in PET-MAD, supercells of 24 atoms: 36 s of wall time on 16 virtual x86-64 CPUs (AMD EPYC), loading included
VASP, r²SCAN+rVV10, 24 atoms on 25 wave vectors: 1962 s of wall time on 60 virtual x86-64 CPUs
VASP, r²SCAN+rVV10, displaced supercell of 24 atoms on 8 wave vectors: a median of 600 s of wall time each over 30 runs, on 60 virtual x86-64 CPUs
